# Ordering by a cluster expansion and Monte Carlo: Mn5Co3F26

DFT here is VASP in r²SCAN+rVV10.

## The cells

The lattice of Mn5Co3F26 (F2), in its primitive cell (Å, degrees and fractional coordinates), with the shared sites' fillings Mn 0.625, Co 0.375
Cc; a 5.061, b 5.228, c 15.681, α 90.9, β 99.3, γ 90.0
F 0.108 0.436 0.364
F 0.940 0.865 0.776
F 0.578 0.342 0.310
F 0.473 0.969 0.827
F 0.518 0.991 0.136
F 0.491 0.683 0.690
F 0.585 0.609 0.454
F 0.980 0.887 0.083
F 0.354 0.701 0.997
F 0.201 0.439 0.546
F 0.871 0.850 0.596
F 0.252 0.669 0.221
F 0.618 0.491 0.136
F 0.725 0.350 0.596
F 0.836 0.365 0.776
F 0.104 0.155 0.913
F 0.257 0.936 0.364
F 0.969 0.169 0.221
F 0.809 0.655 0.913
F 0.198 0.183 0.690
F 0.869 0.109 0.454
F 0.103 0.387 0.083
F 0.642 0.201 0.997
F 0.732 0.842 0.310
F 0.353 0.469 0.826
F 0.345 0.939 0.546
Mn/Co 0.418 0.639 0.337
Mn/Co 0.536 0.645 0.572
Mn/Co 0.918 0.139 0.337
Mn/Co 0.659 0.668 0.808
Mn/Co 0.795 0.187 0.102
Mn/Co 0.306 0.687 0.102
Mn/Co 0.149 0.168 0.808
Mn/Co 0.036 0.145 0.572

The last line of VASP's OSZICAR on the fine mesh, in eV for the primitive cell
F2-14, 34 atoms: 1 F= -.28226439E+03 E0= -.28226162E+03  d E =-.554704E-02  mag=    26.0000
O2, 34 atoms: 1 F= -.28222641E+03 E0= -.28222640E+03  d E =-.216847E-04  mag=    26.0015
O3, 34 atoms: 1 F= -.28201162E+03 E0= -.28200431E+03  d E =-.146183E-01  mag=    27.9995
F2-1, 34 atoms: 1 F= -.28197689E+03 E0= -.28197008E+03  d E =-.136142E-01  mag=    27.9997
O5, 34 atoms: 1 F= -.28197207E+03 E0= -.28196807E+03  d E =-.799980E-02  mag=    27.9999
F2-9, 34 atoms: 1 F= -.28195977E+03 E0= -.28195977E+03  d E =-.706910E-06  mag=    28.0000
O7, 34 atoms: 1 F= -.28194656E+03 E0= -.28194652E+03  d E =-.768529E-04  mag=    27.9996
O8, 34 atoms: 1 F= -.28182862E+03 E0= -.28182861E+03  d E =-.667062E-05  mag=    28.0017
F2-17, 34 atoms: 1 F= -.28180463E+03 E0= -.28178611E+03  d E =-.370440E-01  mag=    27.7118
O10, 34 atoms: 1 F= -.28166177E+03 E0= -.28164793E+03  d E =-.276698E-01  mag=    28.7652
O11, 34 atoms: 1 F= -.28164122E+03 E0= -.28162741E+03  d E =-.276201E-01  mag=    28.7820
O12, 34 atoms: 1 F= -.28157815E+03 E0= -.28156874E+03  d E =-.188330E-01  mag=    29.1023
O13, 34 atoms: 1 F= -.28156230E+03 E0= -.28155297E+03  d E =-.186585E-01  mag=    29.1097
O14, 34 atoms: 1 F= -.28076445E+03 E0= -.28075282E+03  d E =-.232571E-01  mag=    30.5546

Orderings in DFT, in meV per atom from the lowest. Those without an earlier name are named O with their rank
| Ordering | Atoms | Space group | Volume (Å³/atom) | Gap in r²SCAN+rVV10 (eV) | DFT | Predicted with it left out |
| --- | --- | --- | --- | --- | --- | --- |
| F2-14 | 34 | P1 | 11.66 | 0.290 | 0.00 | −3.43 |
| O2 | 34 | P1 | 11.68 | 0.486 | 1.04 | 4.47 |
| O3 | 34 | P1 | 11.74 | 0.202 | 7.57 | 11.01 |
| F2-1 | 34 | P1 | 11.76 | 0.194 | 8.57 | 5.14 |
| O5 | 34 | P1 | 11.77 | 0.239 | 8.63 | 7.61 |
| F2-9 | 34 | P1 | 11.74 | 0.173 | 8.88 | 11.28 |
| O7 | 34 | P1 | 11.77 | 0.112 | 9.27 | 12.70 |
| O8 | 34 | P1 | 11.76 | 0.158 | 12.74 | 9.30 |
| F2-17 | 34 | P1 | 11.72 | 0.000 | 13.99 | 14.69 |
| O10 | 34 | P1 | 11.84 | 0.000 | 18.05 | 14.23 |
| O11 | 34 | P1 | 11.83 | 0.000 | 18.65 | 20.68 |
| O12 | 34 | P1 | 11.84 | 0.000 | 20.38 | 19.81 |
| O13 | 34 | P1 | 11.82 | 0.000 | 20.84 | 17.33 |
| O14 | 34 | P1 | 11.89 | 0.000 | 44.38 | 31.11 |

## The lowest new orderings as DFT relaxed them

O2: a 4.959, b 5.244, c 15.448, α 90.6, β 98.6, γ 90.1
F 0.105 0.439 0.364
F 0.943 0.840 0.774
F 0.606 0.320 0.308
F 0.493 0.948 0.831
F 0.517 0.011 0.140
F 0.476 0.677 0.687
F 0.598 0.620 0.459
F 0.958 0.899 0.079
F 0.374 0.714 0.995
F 0.224 0.469 0.545
F 0.853 0.828 0.598
F 0.243 0.668 0.215
F 0.641 0.486 0.138
F 0.722 0.352 0.597
F 0.822 0.360 0.774
F 0.092 0.137 0.915
F 0.235 0.966 0.365
F 0.992 0.168 0.222
F 0.832 0.632 0.912
F 0.217 0.174 0.694
F 0.857 0.120 0.448
F 0.082 0.374 0.078
F 0.621 0.216 1.000
F 0.739 0.846 0.309
F 0.371 0.470 0.832
F 0.355 0.942 0.546
Co 0.419 0.644 0.335
Mn 0.539 0.647 0.572
Mn 0.920 0.143 0.336
Mn 0.665 0.653 0.808
Mn 0.792 0.194 0.103
Co 0.299 0.695 0.099
Mn 0.156 0.154 0.809
Co 0.040 0.149 0.572
Energy 1.04 meV per atom.

O3: a 4.976, b 5.227, c 15.544, α 91.0, β 98.9, γ 90.4
F 0.109 0.451 0.365
F 0.954 0.861 0.774
F 0.570 0.345 0.307
F 0.460 0.968 0.831
F 0.499 0.993 0.138
F 0.492 0.669 0.689
F 0.598 0.611 0.460
F 0.996 0.885 0.077
F 0.380 0.718 0.999
F 0.228 0.461 0.546
F 0.859 0.821 0.599
F 0.226 0.678 0.216
F 0.616 0.514 0.138
F 0.726 0.344 0.597
F 0.839 0.341 0.774
F 0.082 0.136 0.911
F 0.269 0.943 0.365
F 0.968 0.178 0.219
F 0.830 0.637 0.918
F 0.219 0.174 0.693
F 0.867 0.112 0.449
F 0.114 0.401 0.078
F 0.624 0.217 0.994
F 0.731 0.834 0.307
F 0.341 0.453 0.831
F 0.360 0.934 0.548
Mn 0.419 0.644 0.336
Mn 0.545 0.640 0.574
Mn 0.919 0.143 0.335
Co 0.662 0.654 0.813
Co 0.795 0.200 0.098
Mn 0.307 0.699 0.103
Mn 0.148 0.155 0.807
Co 0.043 0.140 0.572
Energy 7.57 meV per atom.

O5: a 4.980, b 5.238, c 15.567, α 91.2, β 99.7, γ 89.6
F 0.104 0.443 0.365
F 0.958 0.861 0.775
F 0.583 0.335 0.308
F 0.460 0.976 0.832
F 0.527 0.011 0.138
F 0.492 0.672 0.694
F 0.588 0.614 0.449
F 0.968 0.901 0.078
F 0.371 0.716 0.994
F 0.198 0.435 0.548
F 0.881 0.847 0.597
F 0.257 0.677 0.219
F 0.641 0.490 0.137
F 0.750 0.322 0.598
F 0.833 0.335 0.773
F 0.083 0.139 0.912
F 0.262 0.951 0.364
F 0.995 0.177 0.216
F 0.828 0.634 0.916
F 0.215 0.173 0.688
F 0.871 0.112 0.460
F 0.084 0.384 0.077
F 0.621 0.215 0.999
F 0.743 0.846 0.308
F 0.333 0.451 0.830
F 0.326 0.961 0.546
Mn 0.423 0.644 0.335
Co 0.538 0.643 0.574
Mn 0.923 0.145 0.336
Co 0.654 0.654 0.812
Mn 0.799 0.198 0.103
Co 0.307 0.698 0.098
Mn 0.144 0.154 0.808
Mn 0.038 0.141 0.573
Energy 8.63 meV per atom.

O7: a 4.986, b 5.232, c 15.550, α 90.0, β 99.6, γ 90.2
F 0.140 0.458 0.362
F 0.953 0.871 0.776
F 0.584 0.340 0.309
F 0.457 0.980 0.832
F 0.523 1.000 0.138
F 0.485 0.686 0.695
F 0.596 0.612 0.448
F 0.967 0.894 0.079
F 0.367 0.716 0.993
F 0.201 0.451 0.544
F 0.883 0.844 0.599
F 0.254 0.663 0.220
F 0.637 0.480 0.136
F 0.723 0.353 0.599
F 0.834 0.348 0.775
F 0.080 0.140 0.912
F 0.269 0.931 0.361
F 0.988 0.165 0.216
F 0.824 0.639 0.917
F 0.212 0.188 0.690
F 0.873 0.113 0.458
F 0.083 0.378 0.078
F 0.621 0.209 0.999
F 0.715 0.815 0.308
F 0.334 0.458 0.832
F 0.361 0.947 0.545
Mn 0.427 0.636 0.334
Mn 0.541 0.650 0.573
Co 0.927 0.136 0.336
Co 0.653 0.662 0.813
Mn 0.798 0.189 0.104
Co 0.305 0.690 0.097
Mn 0.143 0.163 0.808
Mn 0.041 0.149 0.572
Energy 9.27 meV per atom.

O8: a 4.989, b 5.242, c 15.470, α 89.7, β 81.2, γ 89.6
F 0.231 0.456 0.637
F 0.824 0.871 0.225
F 0.736 0.342 0.692
F 0.376 0.977 0.168
F 0.634 0.986 0.862
F 0.209 0.681 0.305
F 0.856 0.608 0.551
F 0.075 0.876 0.922
F 0.617 0.719 0.001
F 0.345 0.447 0.456
F 0.716 0.841 0.402
F 0.985 0.667 0.779
F 0.515 0.511 0.862
F 0.877 0.349 0.402
F 0.940 0.347 0.225
F 0.830 0.137 0.087
F 0.098 0.928 0.637
F 0.244 0.171 0.784
F 0.088 0.640 0.082
F 0.479 0.186 0.311
F 0.583 0.111 0.544
F 0.955 0.399 0.922
F 0.367 0.218 0.006
F 0.601 0.815 0.691
F 0.496 0.456 0.168
F 0.186 0.942 0.454
Mn 0.916 0.636 0.665
Mn 0.033 0.646 0.427
Co 0.414 0.136 0.666
Co 0.159 0.661 0.187
Co 0.294 0.194 0.901
Mn 0.787 0.694 0.897
Mn 0.665 0.161 0.192
Mn 0.532 0.145 0.428
Energy 12.74 meV per atom.

O10: a 4.997, b 5.265, c 15.496, α 90.3, β 99.2, γ 90.0
F 0.118 0.443 0.361
F 0.932 0.855 0.776
F 0.589 0.335 0.306
F 0.482 0.950 0.835
F 0.508 0.981 0.136
F 0.474 0.679 0.695
F 0.588 0.617 0.447
F 0.006 0.876 0.081
F 0.379 0.710 0.999
F 0.199 0.444 0.545
F 0.867 0.848 0.595
F 0.241 0.667 0.221
F 0.624 0.504 0.138
F 0.724 0.348 0.595
F 0.827 0.372 0.777
F 0.095 0.142 0.917
F 0.241 0.944 0.361
F 0.972 0.167 0.220
F 0.832 0.642 0.915
F 0.212 0.179 0.695
F 0.858 0.117 0.446
F 0.123 0.397 0.082
F 0.634 0.213 0.992
F 0.717 0.835 0.306
F 0.376 0.468 0.836
F 0.342 0.944 0.545
Mn 0.420 0.640 0.336
Co 0.532 0.647 0.574
Mn 0.916 0.140 0.335
Mn 0.659 0.660 0.810
Co 0.803 0.192 0.097
Mn 0.317 0.691 0.103
Mn 0.153 0.160 0.811
Co 0.037 0.147 0.573
Energy 18.05 meV per atom.

O11: a 4.994, b 5.264, c 15.513, α 90.9, β 99.5, γ 90.0
F 0.111 0.441 0.365
F 0.953 0.868 0.776
F 0.583 0.342 0.312
F 0.458 0.972 0.828
F 0.507 0.983 0.135
F 0.494 0.673 0.689
F 0.594 0.616 0.461
F 0.998 0.885 0.074
F 0.377 0.712 0.996
F 0.216 0.448 0.548
F 0.866 0.840 0.600
F 0.231 0.672 0.215
F 0.615 0.501 0.136
F 0.740 0.340 0.600
F 0.839 0.344 0.775
F 0.092 0.142 0.912
F 0.255 0.941 0.365
F 0.981 0.173 0.215
F 0.830 0.640 0.918
F 0.213 0.176 0.688
F 0.869 0.116 0.461
F 0.106 0.402 0.075
F 0.632 0.208 0.994
F 0.728 0.842 0.312
F 0.341 0.452 0.828
F 0.338 0.946 0.548
Co 0.415 0.642 0.335
Mn 0.541 0.644 0.574
Co 0.920 0.142 0.334
Co 0.660 0.657 0.813
Mn 0.800 0.194 0.100
Mn 0.307 0.693 0.101
Mn 0.147 0.158 0.807
Mn 0.037 0.144 0.573
Energy 18.65 meV per atom.

O12: a 5.004, b 5.257, c 15.519, α 90.5, β 99.6, γ 90.0
F 0.115 0.439 0.362
F 0.955 0.872 0.776
F 0.584 0.339 0.305
F 0.460 0.973 0.835
F 0.503 0.984 0.136
F 0.487 0.679 0.695
F 0.591 0.614 0.448
F 0.997 0.879 0.080
F 0.372 0.712 0.998
F 0.205 0.442 0.544
F 0.874 0.847 0.595
F 0.238 0.668 0.220
F 0.619 0.504 0.137
F 0.730 0.347 0.594
F 0.844 0.350 0.775
F 0.086 0.142 0.914
F 0.250 0.939 0.362
F 0.979 0.169 0.220
F 0.829 0.641 0.918
F 0.223 0.181 0.694
F 0.861 0.114 0.447
F 0.112 0.398 0.080
F 0.635 0.209 0.996
F 0.723 0.839 0.306
F 0.346 0.453 0.834
F 0.347 0.942 0.545
Mn 0.421 0.640 0.336
Co 0.538 0.646 0.575
Mn 0.917 0.140 0.335
Co 0.660 0.661 0.813
Mn 0.798 0.192 0.101
Mn 0.309 0.692 0.102
Mn 0.150 0.161 0.809
Co 0.044 0.146 0.574
Energy 20.38 meV per atom.

O13: a 5.004, b 5.258, c 15.478, α 90.7, β 99.4, γ 90.0
F 0.109 0.438 0.364
F 0.939 0.846 0.776
F 0.581 0.341 0.311
F 0.488 0.951 0.830
F 0.505 0.985 0.135
F 0.479 0.677 0.689
F 0.592 0.613 0.460
F 0.002 0.883 0.074
F 0.382 0.713 0.997
F 0.207 0.442 0.548
F 0.867 0.846 0.601
F 0.229 0.672 0.215
F 0.616 0.507 0.137
F 0.733 0.346 0.601
F 0.825 0.365 0.777
F 0.102 0.142 0.916
F 0.251 0.938 0.364
F 0.976 0.173 0.214
F 0.828 0.641 0.914
F 0.208 0.176 0.690
F 0.866 0.114 0.460
F 0.115 0.403 0.075
F 0.633 0.215 0.992
F 0.725 0.840 0.311
F 0.372 0.471 0.831
F 0.340 0.942 0.548
Co 0.412 0.640 0.334
Mn 0.537 0.644 0.573
Co 0.917 0.140 0.333
Mn 0.663 0.657 0.809
Co 0.801 0.196 0.097
Mn 0.311 0.695 0.101
Mn 0.154 0.157 0.810
Mn 0.034 0.144 0.573
Energy 20.84 meV per atom.

O14: a 5.017, b 5.255, c 15.540, α 90.1, β 99.3, γ 90.0
F 0.127 0.438 0.365
F 0.950 0.878 0.775
F 0.600 0.333 0.312
F 0.455 0.976 0.829
F 0.514 0.989 0.138
F 0.495 0.683 0.692
F 0.587 0.613 0.453
F 0.982 0.877 0.084
F 0.374 0.721 0.988
F 0.195 0.446 0.545
F 0.882 0.852 0.597
F 0.253 0.661 0.226
F 0.632 0.489 0.138
F 0.722 0.350 0.597
F 0.841 0.355 0.774
F 0.085 0.146 0.912
F 0.243 0.938 0.365
F 0.980 0.160 0.226
F 0.831 0.643 0.917
F 0.213 0.187 0.690
F 0.867 0.112 0.451
F 0.111 0.377 0.084
F 0.623 0.220 0.989
F 0.717 0.832 0.312
F 0.342 0.458 0.829
F 0.355 0.946 0.546
Mn 0.418 0.636 0.336
Mn 0.538 0.649 0.573
Mn 0.921 0.136 0.335
Co 0.659 0.663 0.814
Co 0.788 0.188 0.094
Co 0.314 0.687 0.094
Mn 0.146 0.165 0.808
Mn 0.039 0.149 0.572
Energy 44.38 meV per atom.

## Every temperature

Canonical Monte Carlo (mchammer), cooling 16 boxes of 18×6×2 cells with 1728 shared sites, for about 90 kept sweeps at each temperature. Energies are from the lowest ordering in DFT, and ± is the standard error over the boxes. Vibrations are left out. The random limit has 18.64 meV per atom (its height over the lowest ordering's fitted energy varies by ± 5.26 over refits), and an entropy of 0.1557 k per atom, from which the rest is integrated. Its error grows on cooling, and can take it below zero
| T (K) | Energy (meV/atom) | Heat capacity (k per shared site) | Entropy (k/atom) | Free energy (meV/atom) |
| --- | --- | --- | --- | --- |
| 40000 | 17.46 ± 0.03 | 0.001 ± 0.000 | 0.1555 | −518.50 |
| 16000 | 16.36 ± 0.01 | 0.005 ± 0.000 | 0.1549 | −197.25 |
| 9000 | 15.19 ± 0.02 | 0.013 ± 0.001 | 0.1537 | −104.06 |
| 6000 | 14.10 ± 0.02 | 0.024 ± 0.001 | 0.1520 | −64.49 |
| 4000 | 12.75 ± 0.01 | 0.048 ± 0.002 | 0.1487 | −38.52 |
| 3000 | 11.61 ± 0.01 | 0.069 ± 0.002 | 0.1449 | −25.84 |
| 2400 | 10.50 ± 0.02 | 0.115 ± 0.005 | 0.1400 | −18.46 |
| 2000 | 9.30 ± 0.01 | 0.193 ± 0.006 | 0.1337 | −13.74 |
| 1930 | 9.01 ± 0.02 | 0.220 ± 0.009 | 0.1319 | −12.94 |
| 1855 | 8.58 ± 0.02 | 0.272 ± 0.009 | 0.1293 | −12.09 |
| 1781 | 8.14 ± 0.03 | 0.364 ± 0.011 | 0.1265 | −11.28 |
| 1700 | 7.34 ± 0.03 | 0.564 ± 0.027 | 0.1212 | −10.41 |
| 1633 | 6.49 ± 0.05 | 0.711 ± 0.042 | 0.1152 | −9.73 |
| 1559 | 5.06 ± 0.08 | 0.946 ± 0.058 | 0.1049 | −9.03 |
| 1484 | 3.72 ± 0.04 | 0.743 ± 0.048 | 0.0946 | −8.38 |
| 1450 | 3.18 ± 0.02 | 0.603 ± 0.024 | 0.0903 | −8.11 |
| 1410 | 2.67 ± 0.02 | 0.560 ± 0.024 | 0.0862 | −7.80 |
| 1336 | 1.92 ± 0.01 | 0.463 ± 0.016 | 0.0799 | −7.27 |
| 1262 | 1.25 ± 0.01 | 0.377 ± 0.013 | 0.0738 | −6.78 |
| 1200 | 0.81 ± 0.01 | 0.335 ± 0.017 | 0.0697 | −6.40 |
| 1050 | −0.02 ± 0.01 | 0.206 ± 0.007 | 0.0611 | −5.55 |
| 900 | −0.56 ± 0.01 | 0.149 ± 0.007 | 0.0546 | −4.80 |
| 780 | −0.88 ± 0.01 | 0.116 ± 0.007 | 0.0502 | −4.26 |
| 680 | −1.10 ± 0.01 | 0.082 ± 0.005 | 0.0467 | −3.84 |
| 600 | −1.23 ± 0.00 | 0.065 ± 0.004 | 0.0443 | −3.52 |
| 520 | −1.34 ± 0.00 | 0.063 ± 0.003 | 0.0420 | −3.23 |
| 450 | −1.43 ± 0.00 | 0.055 ± 0.003 | 0.0398 | −2.98 |
| 390 | −1.51 ± 0.00 | 0.065 ± 0.006 | 0.0376 | −2.78 |
| 340 | −1.62 ± 0.00 | 0.086 ± 0.009 | 0.0344 | −2.62 |
| 300 | −1.72 ± 0.01 | 0.111 ± 0.010 | 0.0307 | −2.51 |
| 260 | −1.83 ± 0.01 | 0.093 ± 0.006 | 0.0260 | −2.41 |
| 225 | −1.92 ± 0.01 | 0.079 ± 0.007 | 0.0217 | −2.34 |
| 195 | −2.00 ± 0.01 | 0.099 ± 0.010 | 0.0172 | −2.29 |
| 170 | −2.07 ± 0.01 | 0.067 ± 0.009 | 0.0126 | −2.26 |
| 145 | −2.12 ± 0.01 | 0.049 ± 0.009 | 0.0088 | −2.23 |
| 125 | −2.17 ± 0.01 | 0.034 ± 0.005 | 0.0043 | −2.22 |
| 105 | −2.19 ± 0.01 | 0.011 ± 0.003 | 0.0026 | −2.21 |
| 90 | −2.20 ± 0.01 | 0.006 ± 0.001 | 0.0018 | −2.21 |
| 75 | −2.21 ± 0.01 | 0.002 ± 0.001 | 0.0006 | −2.21 |
| 62 | −2.21 ± 0.01 | 0.002 ± 0.001 | 0.0000 | −2.21 |
| 50 | −2.21 ± 0.01 | 0.002 ± 0.001 | −0.0003 | −2.21 |
| 40 | −2.21 ± 0.01 | 0.006 ± 0.004 | −0.0005 | −2.21 |

Order of Mn/Co in those boxes. α is the Warren–Cowley parameter of a shell, with its number of neighbours: negative where unlike neighbours are commoner than by chance. The strongest wave's share of the occupations' variance, and the correlation beyond a quarter of the box along each axis (a root mean square), are near 0 without long-range order. Both leave out the order that comes from each element's preference for kinds of site, which the next table has, so they are also 0 in a crystal that is fully ordered in that way
| T (K) | α at 3.64 Å (5.5) | α at 5.16 Å (12) | α at 6.28 Å (5.5) | α at 6.62 Å (0.5) | α at 7.30 Å (9) | Strongest wave | Far along a | Far along b | Far along c |
| --- | --- | --- | --- | --- | --- | --- | --- | --- | --- |
| 40000 | −0.009 | 0.000 | −0.004 | −0.008 | 0.004 | 0.020 | 0.02 | 0.03 | 0.03 |
| 16000 | −0.026 | 0.002 | −0.014 | −0.007 | 0.015 | 0.020 | 0.02 | 0.03 | 0.03 |
| 9000 | −0.043 | 0.007 | −0.020 | −0.009 | 0.028 | 0.019 | 0.02 | 0.02 | 0.03 |
| 6000 | −0.060 | 0.015 | −0.033 | −0.020 | 0.043 | 0.020 | 0.02 | 0.03 | 0.03 |
| 4000 | −0.089 | 0.027 | −0.043 | −0.022 | 0.060 | 0.020 | 0.02 | 0.03 | 0.02 |
| 3000 | −0.115 | 0.045 | −0.058 | −0.030 | 0.077 | 0.022 | 0.03 | 0.03 | 0.03 |
| 2400 | −0.150 | 0.068 | −0.081 | −0.047 | 0.097 | 0.025 | 0.03 | 0.03 | 0.03 |
| 2000 | −0.194 | 0.101 | −0.118 | −0.064 | 0.116 | 0.033 | 0.03 | 0.04 | 0.03 |
| 1930 | −0.207 | 0.111 | −0.131 | −0.072 | 0.120 | 0.036 | 0.03 | 0.04 | 0.04 |
| 1855 | −0.226 | 0.128 | −0.151 | −0.084 | 0.131 | 0.043 | 0.04 | 0.05 | 0.04 |
| 1781 | −0.244 | 0.144 | −0.172 | −0.092 | 0.141 | 0.051 | 0.04 | 0.07 | 0.05 |
| 1700 | −0.279 | 0.178 | −0.216 | −0.123 | 0.160 | 0.079 | 0.06 | 0.11 | 0.07 |
| 1633 | −0.318 | 0.218 | −0.268 | −0.156 | 0.185 | 0.120 | 0.10 | 0.16 | 0.11 |
| 1559 | −0.383 | 0.287 | −0.363 | −0.221 | 0.230 | 0.233 | 0.22 | 0.26 | 0.23 |
| 1484 | −0.444 | 0.353 | −0.453 | −0.283 | 0.272 | 0.342 | 0.33 | 0.35 | 0.34 |
| 1450 | −0.468 | 0.379 | −0.489 | −0.311 | 0.290 | 0.388 | 0.38 | 0.39 | 0.39 |
| 1410 | −0.491 | 0.404 | −0.523 | −0.336 | 0.306 | 0.424 | 0.42 | 0.42 | 0.42 |
| 1336 | −0.524 | 0.439 | −0.571 | −0.369 | 0.329 | 0.472 | 0.47 | 0.47 | 0.47 |
| 1262 | −0.553 | 0.471 | −0.614 | −0.400 | 0.350 | 0.512 | 0.51 | 0.51 | 0.51 |
| 1200 | −0.571 | 0.491 | −0.641 | −0.415 | 0.363 | 0.538 | 0.54 | 0.54 | 0.54 |
| 1050 | −0.604 | 0.529 | −0.693 | −0.447 | 0.389 | 0.584 | 0.58 | 0.58 | 0.58 |
| 900 | −0.623 | 0.555 | −0.729 | −0.477 | 0.409 | 0.615 | 0.61 | 0.62 | 0.61 |
| 780 | −0.633 | 0.569 | −0.751 | −0.490 | 0.422 | 0.632 | 0.63 | 0.63 | 0.63 |
| 680 | −0.639 | 0.581 | −0.766 | −0.504 | 0.430 | 0.644 | 0.64 | 0.65 | 0.64 |
| 600 | −0.642 | 0.586 | −0.775 | −0.511 | 0.433 | 0.650 | 0.65 | 0.66 | 0.65 |
| 520 | −0.644 | 0.592 | −0.784 | −0.516 | 0.436 | 0.657 | 0.66 | 0.67 | 0.66 |
| 450 | −0.645 | 0.596 | −0.789 | −0.520 | 0.436 | 0.661 | 0.66 | 0.68 | 0.66 |
| 390 | −0.647 | 0.600 | −0.794 | −0.528 | 0.432 | 0.665 | 0.66 | 0.69 | 0.66 |
| 340 | −0.647 | 0.602 | −0.796 | −0.532 | 0.425 | 0.666 | 0.66 | 0.72 | 0.67 |
| 300 | −0.648 | 0.603 | −0.797 | −0.541 | 0.416 | 0.667 | 0.66 | 0.74 | 0.67 |
| 260 | −0.648 | 0.602 | −0.797 | −0.554 | 0.404 | 0.667 | 0.66 | 0.78 | 0.67 |
| 225 | −0.648 | 0.602 | −0.797 | −0.567 | 0.393 | 0.667 | 0.66 | 0.80 | 0.67 |
| 195 | −0.648 | 0.602 | −0.796 | −0.577 | 0.383 | 0.667 | 0.66 | 0.83 | 0.67 |
| 170 | −0.648 | 0.601 | −0.796 | −0.582 | 0.372 | 0.667 | 0.66 | 0.86 | 0.67 |
| 145 | −0.648 | 0.601 | −0.795 | −0.587 | 0.365 | 0.667 | 0.66 | 0.88 | 0.67 |
| 125 | −0.648 | 0.600 | −0.795 | −0.592 | 0.357 | 0.667 | 0.66 | 0.90 | 0.67 |
| 105 | −0.648 | 0.600 | −0.795 | −0.593 | 0.354 | 0.667 | 0.66 | 0.91 | 0.67 |
| 90 | −0.648 | 0.600 | −0.795 | −0.593 | 0.353 | 0.667 | 0.66 | 0.92 | 0.67 |
| 75 | −0.648 | 0.600 | −0.794 | −0.595 | 0.352 | 0.667 | 0.66 | 0.92 | 0.67 |
| 62 | −0.648 | 0.600 | −0.794 | −0.595 | 0.351 | 0.667 | 0.66 | 0.92 | 0.67 |
| 50 | −0.648 | 0.600 | −0.794 | −0.596 | 0.351 | 0.667 | 0.67 | 0.92 | 0.67 |
| 40 | −0.648 | 0.600 | −0.794 | −0.596 | 0.351 | 0.667 | 0.67 | 0.92 | 0.67 |

The three sizes side by side, as 4×4×2 / 6×6×2 / 18×6×2 cells, with about 2667 / 498 / 90 kept sweeps at each temperature. A larger box whose energy stays above a smaller one's may have fallen out of equilibrium, and its entropy is then too high
| T (K) | Energy (meV/atom) | Heat capacity (k per shared site) | Strongest wave of Mn/Co |
| --- | --- | --- | --- |
| 40000 | 17.33 / 17.38 / 17.46 | 0.00 / 0.00 / 0.00 | 0.10 / 0.05 / 0.02 |
| 16000 | 16.30 / 16.33 / 16.36 | 0.01 / 0.00 / 0.01 | 0.10 / 0.05 / 0.02 |
| 9000 | 15.19 / 15.19 / 15.19 | 0.01 / 0.01 / 0.01 | 0.10 / 0.05 / 0.02 |
| 6000 | 14.06 / 14.08 / 14.10 | 0.02 / 0.02 / 0.02 | 0.10 / 0.05 / 0.02 |
| 4000 | 12.73 / 12.75 / 12.75 | 0.05 / 0.04 / 0.05 | 0.10 / 0.05 / 0.02 |
| 3000 | 11.53 / 11.62 / 11.61 | 0.07 / 0.07 / 0.07 | 0.11 / 0.05 / 0.02 |
| 2400 | 10.45 / 10.50 / 10.50 | 0.12 / 0.12 / 0.11 | 0.11 / 0.06 / 0.02 |
| 2000 | 9.09 / 9.27 / 9.30 | 0.24 / 0.21 / 0.19 | 0.13 / 0.07 / 0.03 |
| 1930 | 8.74 / 8.93 / 9.01 | 0.28 / 0.25 / 0.22 | 0.13 / 0.08 / 0.04 |
| 1855 | 8.26 / 8.54 / 8.58 | 0.34 / 0.31 / 0.27 | 0.15 / 0.08 / 0.04 |
| 1781 | 7.61 / 7.98 / 8.14 | 0.46 / 0.42 / 0.36 | 0.17 / 0.10 / 0.05 |
| 1700 | 6.74 / 7.13 / 7.34 | 0.60 / 0.64 / 0.56 | 0.21 / 0.14 / 0.08 |
| 1633 | 5.87 / 6.25 / 6.49 | 0.68 / 0.83 / 0.71 | 0.25 / 0.19 / 0.12 |
| 1559 | 4.77 / 4.89 / 5.06 | 0.72 / 0.88 / 0.95 | 0.31 / 0.28 / 0.23 |
| 1484 | 3.74 / 3.72 / 3.72 | 0.69 / 0.76 / 0.74 | 0.38 / 0.36 / 0.34 |
| 1450 | 3.25 / 3.27 / 3.18 | 0.65 / 0.66 / 0.60 | 0.40 / 0.39 / 0.39 |
| 1410 | 2.70 / 2.69 / 2.67 | 0.58 / 0.58 / 0.56 | 0.44 / 0.43 / 0.42 |
| 1336 | 1.89 / 1.90 / 1.92 | 0.48 / 0.46 / 0.46 | 0.49 / 0.48 / 0.47 |
| 1262 | 1.21 / 1.25 / 1.25 | 0.38 / 0.38 / 0.38 | 0.53 / 0.52 / 0.51 |
| 1200 | 0.88 / 0.80 / 0.81 | 0.33 / 0.32 / 0.33 | 0.54 / 0.54 / 0.54 |
| 1050 | 0.03 / −0.02 / −0.02 | 0.22 / 0.23 / 0.21 | 0.59 / 0.59 / 0.58 |
| 900 | −0.53 / −0.58 / −0.56 | 0.16 / 0.16 / 0.15 | 0.62 / 0.62 / 0.61 |
| 780 | −0.86 / −0.90 / −0.88 | 0.11 / 0.11 / 0.12 | 0.64 / 0.63 / 0.63 |
| 680 | −1.07 / −1.10 / −1.10 | 0.09 / 0.09 / 0.08 | 0.65 / 0.65 / 0.64 |
| 600 | −1.21 / −1.24 / −1.23 | 0.08 / 0.07 / 0.07 | 0.65 / 0.65 / 0.65 |
| 520 | −1.32 / −1.35 / −1.34 | 0.07 / 0.06 / 0.06 | 0.66 / 0.66 / 0.66 |
| 450 | −1.42 / −1.44 / −1.43 | 0.08 / 0.06 / 0.06 | 0.66 / 0.66 / 0.66 |
| 390 | −1.52 / −1.53 / −1.51 | 0.09 / 0.09 / 0.07 | 0.66 / 0.67 / 0.66 |
| 340 | −1.63 / −1.63 / −1.62 | 0.12 / 0.11 / 0.09 | 0.67 / 0.67 / 0.67 |
| 300 | −1.75 / −1.75 / −1.72 | 0.14 / 0.15 / 0.11 | 0.67 / 0.67 / 0.67 |
| 260 | −1.87 / −1.86 / −1.83 | 0.15 / 0.14 / 0.09 | 0.67 / 0.67 / 0.67 |
| 225 | −1.97 / −1.96 / −1.92 | 0.14 / 0.12 / 0.08 | 0.67 / 0.67 / 0.67 |
| 195 | −2.04 / −2.03 / −2.00 | 0.12 / 0.13 / 0.10 | 0.67 / 0.67 / 0.67 |
| 170 | −2.12 / −2.12 / −2.07 | 0.10 / 0.15 / 0.07 | 0.67 / 0.67 / 0.67 |
| 145 | −2.15 / −2.18 / −2.12 | 0.05 / 0.07 / 0.05 | 0.67 / 0.67 / 0.67 |
| 125 | −2.17 / −2.21 / −2.17 | 0.02 / 0.02 / 0.03 | 0.67 / 0.67 / 0.67 |
| 105 | −2.17 / −2.22 / −2.19 | 0.01 / 0.02 / 0.01 | 0.67 / 0.67 / 0.67 |
| 90 | −2.18 / −2.22 / −2.20 | 0.00 / 0.00 / 0.01 | 0.67 / 0.67 / 0.67 |
| 75 | −2.18 / −2.22 / −2.21 | 0.00 / 0.00 / 0.00 | 0.67 / 0.67 / 0.67 |
| 62 | −2.18 / −2.22 / −2.21 | 0.00 / 0.00 / 0.00 | 0.67 / 0.67 / 0.67 |
| 50 | −2.18 / −2.22 / −2.21 | 0.00 / 0.00 / 0.00 | 0.67 / 0.67 / 0.67 |
| 40 | −2.18 / −2.22 / −2.21 | 0.00 / 0.00 / 0.01 | 0.67 / 0.67 / 0.67 |
